# Phonons of MgF2 in DFT: Mg5Zn8Sn5O4F28

Calculated with VASP (r²SCAN+rVV10) and phonopy.

## The displacements

| Run | Atom | Displacement (Å) | Energy above the undisplaced cell (meV) | Restoring force over displacement (eV/Å²) | Electronic steps |
| --- | --- | --- | --- | --- | --- |
| 1 | F 1 | 0.0167 0.0000 0.0110 | 1.16 | 8.391 | 8 |
| 2 | Mg 65 | 0.0167 0.0000 0.0110 | 2.05 | 12.952 | 8 |
| 3 | F 1 | −0.0167 0.0000 −0.0110 | 1.17 | 8.584 | 8 |
| 4 | Mg 65 | −0.0167 0.0000 −0.0110 | 2.05 | 12.950 | 8 |

## The run that the report quotes

```
DAV:   2    -0.681897162766E+03    0.58060E-01   -0.20800E-01  1088   0.222E+00    0.109E+00
DAV:   3    -0.681878181064E+03    0.18982E-01   -0.68918E-02  1032   0.718E-01    0.548E-01
DAV:   4    -0.681890770988E+03   -0.12590E-01   -0.12002E-01  1016   0.164E+00    0.901E-01
DAV:   5    -0.681875271389E+03    0.15500E-01   -0.64858E-02  1008   0.112E+00    0.377E-02
DAV:   6    -0.681875337071E+03   -0.65681E-04   -0.96133E-04   992   0.117E-01    0.380E-02
DAV:   7    -0.681875328612E+03    0.84582E-05   -0.37142E-05   992   0.339E-02    0.107E-02
DAV:   8    -0.681875329079E+03   -0.46699E-06   -0.28204E-06   584   0.976E-03
   1 F= -.68187533E+03 E0= -.68187533E+03  d E =-.408246E-12
```

```
  FREE ENERGIE OF THE ION-ELECTRON SYSTEM (eV)
  ---------------------------------------------------
  free  energy   TOTEN  =      -681.87532908 eV

  energy  without entropy=     -681.87532908  energy(sigma->0) =     -681.87532908
 POSITION                                       TOTAL-FORCE (eV/Angst)
 -----------------------------------------------------------------------------------
     -8.28342      0.90629      6.05797         0.002809      0.000546      0.002461
      0.90629      0.90629      3.02898         0.002240      0.004373     -0.001258
      0.90629      0.90629      6.05797         0.000832      0.000750     -0.000844
      0.90629      0.90629      9.08695         0.000618     -0.001823     -0.000469
     -3.68856      0.90629      6.05797        -0.001743      0.000353      0.000126
     -3.68856      0.90629      9.08695        -0.002541     -0.000402     -0.000772
      5.50114      0.90629      6.05797        -0.003092     -0.003104     -0.000491
     -3.68856      0.90629      3.02898        -0.002013     -0.001979      0.001049
      0.90629      5.50114     12.11594         0.017999      0.002669      0.013996
     -8.28342      5.50114      9.08695         0.037826      0.022931      0.047518
      0.90629      5.50114      6.05797        -0.000107     -0.000982     -0.005366
      0.90629      5.50114      9.08695         0.001169      0.000345     -0.001961
     -3.68856      5.50114      6.05797        -0.002207     -0.001173      0.001249
     -3.68856      5.50114      9.08695        -0.004724     -0.001407     -0.002550
     -3.68856      5.50114     12.11594        -0.008103     -0.000154     -0.003213
      5.50114      5.50114      9.08695        -0.004268     -0.000740      0.004408
     -7.79857      3.20372      7.57246         0.043967     -0.030673      0.011985
      1.39114      3.20372      4.54348        -0.000916      0.004748     -0.008150
      1.39114      3.20372      7.57246         0.000700     -0.000588     -0.002101
      1.39114      3.20372     10.60145         0.006570     -0.002790      0.000678
     -3.20372      3.20372      7.57246        -0.001505      0.000204     -0.000958
     -3.20372      3.20372     10.60145        -0.005043     -0.001306     -0.004947
      5.98599      3.20372      7.57246        -0.006289     -0.004312      0.003958
     -3.20372      3.20372      4.54348         0.000760     -0.000603      0.001908
      1.39114      7.79857     13.63043         0.003106     -0.006401      0.003995
     -7.79857      7.79857     10.60145         0.001024     -0.005485     -0.003118
      1.39114      7.79857      7.57246         0.000748     -0.000115     -0.000937
      1.39114      7.79857     10.60145         0.001739      0.000351      0.000044
     -3.20372      7.79857      7.57246        -0.000370     -0.001342     -0.000324
     -3.20372      7.79857     10.60145        -0.001818      0.001403     -0.001602
     -3.20372      7.79857     13.63043        -0.004149      0.004640      0.000504
      5.98599      7.79857     10.60145         0.000474     -0.000938      0.001309
     -5.50114      3.68856      6.05797        -0.002977      0.000416      0.004419
     -5.50114      3.68856      9.08695        -0.006908      0.001017     -0.003228
      3.68856      3.68856      6.05797        -0.003503     -0.000240     -0.002527
      3.68856      3.68856      9.08695        -0.000955     -0.000011      0.001233
     -0.90629      3.68856      6.05797         0.002372      0.001491     -0.001912
     -0.90629      3.68856      9.08695         0.001106      0.000191     -0.005395
     -0.90629      3.68856     12.11594         0.036079      0.020384      0.041907
     -0.90629      3.68856      3.02898         0.019601      0.004200      0.013388
      3.68856      8.28342     12.11594        -0.000791     -0.000850      0.001042
     -5.50114      8.28342      9.08695        -0.001865     -0.001948     -0.000502
     -5.50114      8.28342     12.11594        -0.001299      0.000733     -0.000765
      3.68856      8.28342      9.08695        -0.000520      0.001482      0.000130
     -0.90629      8.28342      6.05797         0.001830     -0.000688     -0.000437
     -0.90629      8.28342      9.08695         0.002033      0.001886     -0.000843
     -0.90629      8.28342     12.11594         0.003451      0.005557     -0.001278
     -0.90629      8.28342     15.14492         0.004012      0.001709      0.002458
     -5.98599      1.39114      7.57246        -0.005322      0.005784      0.000508
      3.20372      1.39114      4.54348        -0.003056      0.002580     -0.001620
      3.20372      1.39114      7.57246        -0.001603     -0.000134     -0.000313
      3.20372      1.39114     10.60145        -0.000710      0.000264      0.001312
     -1.39114      1.39114      7.57246        -0.000516      0.001092     -0.000952
     -1.39114      1.39114     10.60145        -0.000233     -0.004300     -0.003126
      7.79857      1.39114      7.57246         0.001805     -0.005224      0.003977
     -1.39114      1.39114      4.54348         0.000475      0.001482      0.000089
      3.20372      5.98599     13.63043        -0.007576     -0.003203      0.004018
     -5.98599      5.98599     10.60145        -0.006227     -0.000154     -0.004940
      3.20372      5.98599      7.57246        -0.002732      0.001381     -0.000942
      3.20372      5.98599     10.60145        -0.000390      0.000578      0.001874
     -1.39114      5.98599      7.57246        -0.000542      0.000567     -0.002093
     -1.39114      5.98599     10.60145        -0.002186      0.005882     -0.008094
     -1.39114      5.98599     13.63043         0.040606     -0.026655      0.012370
      7.79857      5.98599     10.60145         0.005302     -0.001557      0.000751
      0.01670      4.59485     13.64144        -0.197577      0.022220     -0.170948
      0.00000      4.59485      4.54348        -0.018283     -0.005481      0.028270
     -0.00000      4.59485      7.57246        -0.001977     -0.000925      0.005691
      0.00000      4.59485     10.60145        -0.017919     -0.005470      0.028170
     -4.59485      4.59485      7.57246         0.010530     -0.000417     -0.000890
     -4.59485      4.59485     10.60145         0.011244     -0.000358      0.007570
      4.59485      4.59485      7.57246         0.010454     -0.000391     -0.000842
      4.59485      4.59485     10.60145         0.002309      0.001235     -0.005967
      0.00000      0.00000      7.57246        -0.005429     -0.000419     -0.000861
     -0.00000      0.00000     10.60145        -0.005268      0.004913     -0.000411
      0.00000      0.00000      1.51449        -0.005422     -0.000372     -0.000872
     -0.00000      0.00000      4.54348        -0.003673     -0.004022      0.002016
      4.59485      0.00000      7.57246         0.003135      0.003183     -0.000725
     -4.59485      0.00000      4.54348         0.003238     -0.000032      0.000171
     -4.59485      0.00000      7.57246         0.004897     -0.004038      0.000303
      4.59485      0.00000      4.54348         0.003245     -0.000044      0.000164
     -6.89228      2.29743      6.05797         0.001705     -0.007359     -0.015220
      2.29743      2.29743      3.02898         0.011501     -0.017225      0.010176
      2.29743      2.29743      6.05797         0.003101     -0.001756      0.005197
      2.29743      2.29743      9.08695        -0.000361      0.001712      0.000504
     -2.29743      2.29743      6.05797        -0.000157     -0.001579      0.000198
     -2.29743      2.29743      9.08695         0.002947      0.001507      0.005448
      6.89228      2.29743      6.05797         0.015003      0.020477      0.004805
     -2.29743      2.29743      3.02898        -0.001654      0.003861     -0.009853
      2.29743      6.89228     12.11594        -0.001871      0.003780     -0.009922
     -6.89228      6.89228      9.08695         0.015020      0.020714      0.004904
      2.29743      6.89228      6.05797         0.002914      0.001540      0.005449
      2.29743      6.89228      9.08695        -0.000188     -0.001577      0.000233
     -2.29743      6.89228      6.05797        -0.000323      0.001717      0.000467
     -2.29743      6.89228      9.08695         0.003113     -0.001720      0.005169
     -2.29743      6.89228     12.11594         0.011469     -0.016979      0.010212
      6.89228      6.89228      9.08695         0.001824     -0.007402     -0.015240
 -----------------------------------------------------------------------------------
    total drift:                                0.000290      0.001410      0.002042
```

## Frequencies at the wave vectors that the supercell holds, in THz

(0.000, 0.500, 0.500): 3.48 3.48 4.51 4.51 6.05 6.05 6.76 6.76 9.30 9.30 13.07 13.07 14.03 14.03 15.22 15.22 15.25 15.25

(0.500, 0.500, 0.500): 3.57 3.57 5.89 5.89 8.18 8.18 8.73 8.73 9.97 9.97 12.47 12.47 13.43 13.43 13.73 13.73 15.73 15.73

(0.250, 0.250, 0.250): 3.88 4.48 4.53 6.42 6.99 7.25 7.64 9.20 9.40 10.59 10.83 12.29 12.35 13.88 13.97 15.08 15.46 17.37

(0.000, 0.500, 0.000): 4.17 4.17 4.27 4.27 6.74 6.74 8.25 8.25 9.38 9.38 10.96 10.96 13.08 13.08 14.11 14.11 17.98 17.98

(0.500, 0.000, 0.500): 4.98 4.98 6.14 6.14 7.26 7.26 7.82 7.82 10.35 10.35 12.12 12.12 12.98 12.98 14.92 14.92 15.87 15.87

(0.500, 0.000, 0.000): 6.11 6.11 6.52 6.52 6.93 6.93 7.67 7.67 10.97 10.97 12.21 12.21 13.24 13.24 13.63 13.63 16.20 16.20

Further known sources of error: the phonons' missing dipole–dipole term.
